# A search for the first reaction for F3-1: Ba5MgZnFeAgBr18

Its self-consistent runs, the preliminary ones and those for corrections included. Energies and band edges depend on the cutoff and k-points, and different programs and functionals share no zero
| Program | Functional | Cutoff (eV) | Cell | Å³/atom | k-points | Energy (eV) | Pressure (GPa) | Largest force (eV/Å) |
| --- | --- | --- | --- | --- | --- | --- | --- | --- |
| VASP | r2scan+rvv10 (spin) | 500 | Ag1Br1 | 24.320 | 10 | −32.67743 |  | 0.0000 |
| VASP | r2scan+rvv10 | 600 | Ag1Br1 | 23.739 | 8 | −32.68647 | 0.016 | 0.0000 |
| VASP | r2scan+rvv10 | 600 | Ag1Br1 | 23.739 | 22 | −32.70513 | −0.200 | 0.0000 |
| VASP | r2scan+rvv10 (spin) | 500 | Ba4Br8 | 34.482 | 6 | −244.60674 |  | 0.0300 |
| VASP | r2scan+rvv10 | 600 | Ba4Br8 | 33.643 | 6 | −244.63729 | 0.013 | 0.0059 |
| VASP | r2scan+rvv10 | 600 | Ba4Br8 | 33.643 | 16 | −244.64337 | 0.022 | 0.0074 |
| VASP | r2scan+rvv10 (spin) | 500 | Fe2Br6 | 29.284 | 5 | −114.13127 |  | 0.0897 |
| VASP | r2scan+rvv10 (spin) | 600 | Fe2Br6 | 27.336 | 4 | −114.30787 | 0.033 | 0.0112 |
| VASP | r2scan+rvv10 | 500 | Fe2Br6 | 27.336 | 5 | −110.55120 |  | 1.2291 |
| VASP | r2scan+rvv10 (spin) | 500 | Fe2Br6 | 27.336 | 5 | −114.18031 |  | 0.0159 |
| VASP | r2scan+rvv10 (spin) | 500 | Fe2Br6 | 27.336 | 5 | −114.19034 |  | 0.0582 |
| VASP | r2scan+rvv10 (spin) | 500 | Fe4Br12 | 27.336 | 4 | −228.40756 |  | 0.0180 |
| VASP | r2scan+rvv10 (spin) | 500 | Fe2Br6 | 27.336 | 8 | −114.18069 |  | 0.0163 |
| VASP | r2scan+rvv10 (spin) | 500 | Fe4Br12 | 27.336 | 4 | −228.37767 |  | 0.0575 |
| VASP | r2scan+rvv10 (spin) | 600 | Fe2Br6 | 27.336 | 19 | −114.31915 | −0.231 | 0.0645 |
| VASP | r2scan+rvv10 (spin) | 600 | Fe4Br12 | 27.336 | 10 | −228.66638 | −0.022 | 0.0185 |
| VASP | r2scan+rvv10 (spin) | 500 | Mg1Br2 | 27.920 | 12 | −35.28991 |  | 0.0003 |
| VASP | r2scan+rvv10 | 600 | Mg1Br2 | 26.528 | 9 | −35.29247 | −0.004 | 0.0008 |
| VASP | r2scan+rvv10 | 600 | Mg1Br2 | 26.528 | 38 | −35.30372 | −0.064 | 0.0058 |
| VASP | r2scan+rvv10 (spin) | 500 | Zn16Br32 | 32.265 | 3 | −602.11630 |  | 0.0382 |
| VASP | r2scan+rvv10 | 600 | Zn16Br32 | 28.784 | 3 | −602.57781 | 0.052 | 0.0067 |
| VASP | r2scan+rvv10 | 600 | Zn16Br32 | 28.818 | 3 | −602.57747 | 0.032 | 0.0030 |
| VASP | r2scan+rvv10 | 600 | Zn16Br32 | 28.818 | 5 | −602.65226 | 0.003 | 0.0087 |
| VASP | r2scan+rvv10 (spin) | 500 | Fe2Ag2Br8 | 33.514 | 6 | −179.39764 |  | 0.0682 |
| VASP | r2scan+rvv10 (spin) | 600 | Fe2Ag2Br8 | 31.454 | 4 | −179.61576 | 0.017 | 0.0034 |
| VASP | r2scan+rvv10 | 500 | Fe2Ag2Br8 | 31.454 | 6 | −173.67468 |  | 0.7981 |
| VASP | r2scan+rvv10 (spin) | 500 | Fe2Ag2Br8 | 31.454 | 6 | −179.46802 |  | 0.0121 |
| VASP | r2scan+rvv10 (spin) | 500 | Fe2Ag2Br8 | 31.454 | 6 | −179.49005 |  | 0.0080 |
| VASP | r2scan+rvv10 (spin) | 500 | Fe4Ag4Br16 | 31.454 | 5 | −358.97659 |  | 0.0110 |
| VASP | r2scan+rvv10 (spin) | 500 | Fe2Ag2Br8 | 31.454 | 6 | −179.46428 |  | 0.0121 |
| VASP | r2scan+rvv10 (spin) | 600 | Fe2Ag2Br8 | 31.454 | 12 | −179.66519 | −0.108 | 0.0111 |
| VASP | r2scan+rvv10 (spin) | 500 | Ba4Mg2Br12 | 33.030 | 6 | −315.06217 |  | 0.0301 |
| VASP | r2scan+rvv10 | 600 | Ba4Mg2Br12 | 31.975 | 5 | −315.12002 | 0.023 | 0.0056 |
| VASP | r2scan+rvv10 | 600 | Ba4Mg2Br12 | 31.975 | 14 | −315.12124 | 0.034 | 0.0056 |
| VASP | r2scan+rvv10 (spin) | 500 | Ba4Zn4Br16 | 33.444 | 5 | −395.18723 |  | 0.0724 |
| VASP | r2scan+rvv10 | 600 | Ba4Zn4Br16 | 32.466 | 5 | −395.26262 | 0.011 | 0.0147 |
| VASP | r2scan+rvv10 | 600 | Ba4Zn4Br16 | 32.466 | 12 | −395.26318 | 0.044 | 0.0153 |
| VASP | r2scan+rvv10 (spin) | 500 | Ag3Br4 | 25.989 | 13 | −111.27051 |  | 0.0939 |
| VASP | r2scan+rvv10 (spin) | 600 | Ag3Br4 | 25.056 | 19 | −111.34397 | −0.074 | 0.0084 |
| VASP | r2scan+rvv10 (spin) | 600 | Ag3Br4 | 25.071 | 19 | −111.34469 | 0.005 | 0.0136 |
| VASP | r2scan+rvv10 (spin) | 500 | Ag3Br4 | 25.056 | 28 | −111.28825 |  | 0.0154 |
| VASP | r2scan+rvv10 | 500 | Ag3Br4 | 25.056 | 28 | −111.28825 |  | 0.0149 |
| VASP | r2scan+rvv10 (spin) | 500 | Ag3Br4 | 25.056 | 28 | −111.28825 |  | 0.0144 |
| VASP | r2scan+rvv10 (spin) | 500 | Ag3Br4 | 25.056 | 28 | −111.28825 |  | 0.0148 |
| VASP | r2scan+rvv10 | 600 | Ag3Br4 | 25.056 | 80 | −111.35176 | −0.073 | 0.0223 |
| VASP | r2scan+rvv10 (spin) | 500 | Fe4O6 | 10.229 | 13 | −111.10627 |  | 0.0813 |
| VASP | r2scan+rvv10 (spin) | 600 | Fe4O6 | 10.246 | 13 | −111.38241 | 0.034 | 0.0098 |
| VASP | r2scan+rvv10 (spin) | 600 | Fe4O6 | 10.246 | 32 | −111.38109 | 0.055 | 0.0086 |
| VASP | r2scan+rvv10 | 500 | Fe4O6 | 10.246 | 16 | −105.29648 |  | 0.7255 |
| VASP | r2scan+rvv10 (spin) | 500 | Fe4O6 | 10.246 | 16 | −111.11300 |  | 0.0346 |
| VASP | r2scan+rvv10 (spin) | 500 | Fe4O6 | 10.246 | 16 | −112.62834 |  | 0.1561 |
| VASP | r2scan+rvv10 (spin) | 500 | Fe4O6 | 10.246 | 16 | −112.04522 |  | 0.2170 |
| VASP | r2scan+rvv10 (spin) | 500 | Fe4O6 | 10.246 | 16 | −111.85768 |  | 0.4342 |
| VASP | r2scan+rvv10 (spin) | 500 | Fe8O12 | 10.246 | 20 | −223.94568 |  | 0.2150 |
| VASP | r2scan+rvv10 (spin) | 500 | Fe8O12 | 10.246 | 20 | −224.32247 |  | 0.3780 |
| VASP | r2scan+rvv10 (spin) | 600 | Fe4O6 | 9.866 | 6 | −113.00785 | 0.116 | 0.0032 |
